# A search for the first reaction for F3-1: Zn5SbSe4SCl3

Its self-consistent runs, the preliminary ones and those for corrections included. Energies and band edges depend on the cutoff and k-points, and different programs and functionals share no zero
| Program | Functional | Cutoff (eV) | Cell | Å³/atom | k-points | Energy (eV) | Pressure (GPa) | Largest force (eV/Å) |
| --- | --- | --- | --- | --- | --- | --- | --- | --- |
| VASP | r2scan+rvv10 (spin) | 500 | Zn2Cl4 | 25.103 | 9 | −48.35465 |  | 0.0383 |
| VASP | r2scan+rvv10 | 600 | Zn2Cl4 | 23.543 | 6 | −48.38713 | 0.011 | 0.0022 |
| VASP | r2scan+rvv10 | 600 | Zn2Cl4 | 23.543 | 24 | −48.38867 | 0.083 | 0.0031 |
| VASP | r2scan+rvv10 (spin) | 500 | Zn1S1 | 19.557 | 10 | −18.26099 |  | 0.0000 |
| VASP | r2scan+rvv10 | 600 | Zn1S1 | 19.424 | 8 | −18.22791 | 0.002 | 0.0000 |
| VASP | r2scan+rvv10 | 600 | Zn1S1 | 19.424 | 29 | −18.27162 | −0.168 | 0.0000 |
| VASP | r2scan+rvv10 (spin) | 500 | Sb8Se12 | 29.116 | 8 | −378.35969 |  | 0.1003 |
| VASP | r2scan+rvv10 | 600 | Sb8Se12 | 28.109 | 4 | −378.30953 | −0.009 | 0.0081 |
| VASP | r2scan+rvv10 | 600 | Sb8Se12 | 28.109 | 15 | −378.35303 | −0.016 | 0.0718 |
| VASP | r2scan+rvv10 (spin) | 500 | Zn1Se1 | 22.706 | 10 | −24.29481 |  | 0.0000 |
| VASP | r2scan+rvv10 | 600 | Zn1Se1 | 22.578 | 8 | −24.25036 | −0.082 | 0.0000 |
| VASP | r2scan+rvv10 | 600 | Zn1Se1 | 22.578 | 22 | −24.31067 | −0.238 | 0.0000 |
| VASP | r2scan+rvv10 (spin) | 500 | Sb4Se8 | 29.442 | 9 | −217.39302 |  | 0.0898 |
| VASP | r2scan+rvv10 | 600 | Sb4Se8 | 27.404 | 7 | −217.46135 | −0.003 | 0.0081 |
| VASP | r2scan+rvv10 | 600 | Sb4Se8 | 27.405 | 7 | −217.46131 | 0.008 | 0.0029 |
| VASP | r2scan+rvv10 | 600 | Sb4Se8 | 27.405 | 25 | −217.52766 | 0.098 | 0.0872 |
| VASP | r2scan+rvv10 (spin) | 500 | Zn4Sb8Cl8O12 | 19.494 | 6 | −398.25926 |  | 0.0985 |
| VASP | r2scan+rvv10 | 600 | Zn4Sb8Cl8O12 | 18.998 | 4 | −398.33463 | 0.061 | 0.0345 |
| VASP | r2scan+rvv10 | 600 | Zn4Sb8Cl8O12 | 18.998 | 15 | −398.33754 | 0.062 | 0.0324 |
| VASP | r2scan+rvv10 (spin) | 500 | Sb12Cl12O12 | 23.141 | 4 | −489.51583 |  | 0.0732 |
| VASP | r2scan+rvv10 | 600 | Sb12Cl12O12 | 21.821 | 4 | −489.74762 | 0.055 | 0.0242 |
| VASP | r2scan+rvv10 | 600 | Sb12Cl12O12 | 21.821 | 14 | −489.73511 | 0.063 | 0.0259 |
| VASP | r2scan+rvv10 (spin) | 500 | Zn5Se4S1 | 22.088 | 5 | −115.35678 |  | 0.0807 |
| VASP | r2scan+rvv10 | 600 | Zn5Se4S1 | 21.875 | 4 | −115.29045 | −0.047 | 0.0010 |
| VASP | r2scan+rvv10 | 600 | Zn5Se4S1 | 21.875 | 16 | −115.43449 | −0.145 | 0.0168 |
